# HSE06 under pressure for F1-1: Rb3SrCaCdCl9

Its self-consistent runs, the preliminary ones and those for corrections included. Energies and band edges depend on the cutoff and k-points, and different programs and functionals share no zero. A gap that is reported also takes in k-points off these meshes
| Program | Functional | Cutoff (eV) | Cell | Å³/atom | k-points | Energy (eV) | Band edges on its mesh (eV) | Pressure (GPa) | Largest force (eV/Å) |
| --- | --- | --- | --- | --- | --- | --- | --- | --- | --- |
| Our DFT code | r2scan+rvv10 | 500 | Rb12Sr4Ca4Cd4Cl36 | 29.734 | 14 | −133003.86622 | 1.6552 6.7980 | −0.029 | 0.0005 |
| Our DFT code | r2scan+rvv10 | 500 | Rb12Sr4Ca4Cd4Cl36 | 30.033 | 14 | −133003.83781 | 1.5658 6.6731 | −0.300 | 0.0019 |
| Our DFT code | r2scan+rvv10 | 500 | Rb12Sr4Ca4Cd4Cl36 | 30.033 | 14 | −133003.83740 | 1.5800 6.6751 | −0.310 | 0.0018 |
| Our DFT code | r2scan+rvv10 | 500 | Rb12Sr4Ca4Cd4Cl36 | 30.033 | 14 | −133003.83876 | 1.5741 6.6738 | −0.300 | 0.0017 |
| Our DFT code | r2scan+rvv10 | 500 | Rb12Sr4Ca4Cd4Cl36 | 29.734 | 14 | −133003.85096 | 1.6581 6.8004 | −0.039 | 0.0019 |
| Our DFT code | r2scan+rvv10 | 500 | Rb12Sr4Ca4Cd4Cl36 | 29.734 | 14 | −133003.85827 | 1.6605 6.7861 | −0.052 | 0.0016 |
| Our DFT code | r2scan+rvv10 | 500 | Rb12Sr4Ca4Cd4Cl36 | 29.734 | 14 | −133003.85414 | 1.6604 6.8015 | −0.017 | 0.0013 |
| Our DFT code | r2scan+rvv10 | 500 | Rb12Sr4Ca4Cd4Cl36 | 29.145 | 14 | −133003.81111 | 1.8292 7.0441 | 0.542 | 0.0007 |
| Our DFT code | r2scan+rvv10 | 500 | Rb12Sr4Ca4Cd4Cl36 | 30.335 | 14 | −133003.79895 | 1.4906 6.5555 | −0.557 | 0.0005 |
| Our DFT code | hse06 | 500 | Rb12Sr4Ca4Cd4Cl36 | 29.734 | 3 | −132739.01704 | 1.1122 7.0454 |  |  |
| Our DFT code | r2scan+rvv10 | 500 | Rb12Sr4Ca4Cd4Cl36 | 29.145 | 6 | −133003.81111 | 1.8299 7.0441 |  |  |
| Our DFT code | r2scan+rvv10 | 500 | Rb12Sr4Ca4Cd4Cl36 | 29.734 | 4 | −133003.86590 | 1.6435 6.7980 |  |  |
| Our DFT code | r2scan+rvv10 | 500 | Rb12Sr4Ca4Cd4Cl36 | 30.335 | 4 | −133003.79868 | 1.4814 6.5555 |  |  |
| Our DFT code | hse06 | 500 | Rb12Sr4Ca4Cd4Cl36 | 29.145 | 3 | −132738.71576 | 1.2888 7.2917 |  |  |
| Our DFT code | hse06 | 500 | Rb12Sr4Ca4Cd4Cl36 | 29.734 | 3 | −132739.01900 | 1.1127 7.0441 |  |  |
| Our DFT code | hse06 | 500 | Rb12Sr4Ca4Cd4Cl36 | 30.335 | 3 | −132739.19854 | 0.9428 6.8001 |  |  |
